# A test for a moment under strain for S521: Yb5Tl3F24

Its self-consistent runs, the preliminary ones and those for corrections included. Energies and band edges depend on the cutoff and k-points, and different programs and functionals share no zero. A gap that is reported also takes in k-points off these meshes
| Program | Functional | Cutoff (eV) | Cell | Å³/atom | k-points | Energy (eV) | Band edges on its mesh (eV) | Pressure (GPa) | Largest force (eV/Å) |
| --- | --- | --- | --- | --- | --- | --- | --- | --- | --- |
| Our DFT code | r2scan+rvv10 (spin) | 420 | Tl3Yb5F24 | 11.795 | 26 | −122844.76568 | 7.4218 8.4997 | −0.360 | 0.2485 |
| Our DFT code | r2scan+rvv10 (spin) | 420 | Tl3Yb5F24 | 11.795 | 26 | −122844.77149 | 7.4259 8.4992 | −0.363 | 0.1781 |
| Our DFT code | r2scan+rvv10 (spin) | 420 | Tl3Yb5F24 | 11.795 | 26 | −122844.76570 | 7.4175 8.5015 | −0.360 | 0.2488 |
| Our DFT code | r2scan+rvv10 (spin) | 420 | Tl3Yb5F24 | 11.795 | 26 | −122844.72311 | 7.4109 8.4937 | −0.351 | 0.2042 |
| Our DFT code | r2scan+rvv10 (spin) | 420 | Tl3Yb5F24 | 11.795 | 26 | −122844.77073 | 7.4223 8.4995 | −0.363 | 0.1766 |
| Our DFT code | r2scan+rvv10 (spin) | 420 | Tl3Yb5F24 | 11.795 | 26 | −122844.78569 | 7.4194 8.5026 | −0.364 | 0.0271 |
| Our DFT code | r2scan+rvv10 (spin) | 420 | Tl3Yb5F24 | 11.795 | 26 | −122844.78569 | 7.4195 8.5026 | −0.364 | 0.0272 |
| Our DFT code | r2scan+rvv10 (spin) | 420 | Tl3Yb5F24 | 11.795 | 26 | −122844.74982 | 7.4277 8.4798 | −0.360 | 0.2271 |
| Our DFT code | r2scan+rvv10 (spin) | 420 | Tl3Yb5F24 | 11.795 | 26 | −122844.70461 | 7.4245 8.4663 | −0.349 | 0.1731 |
| Our DFT code | r2scan+rvv10 (spin) | 420 | Tl3Yb5F24 | 11.795 | 26 | −122844.77086 | 7.4081 8.5021 | −0.363 | 0.1771 |
| Our DFT code | r2scan+rvv10 (spin) | 420 | Tl3Yb5F24 | 11.795 | 26 | −122844.76544 | 7.4248 8.4995 | −0.360 | 0.2482 |
| Our DFT code | r2scan+rvv10 (spin) | 420 | Tl3Yb5F24 | 11.795 | 26 | −122844.77096 | 7.4130 8.5033 | −0.363 | 0.1771 |
| Our DFT code | r2scan+rvv10 (spin) | 500 | Tl3Yb5F24 | 11.795 | 36 | −122844.86247 | 7.4247 8.4993 | −0.372 | 0.0292 |
| Our DFT code | r2scan+rvv10 (spin) | 500 | Tl3Yb5F24 | 11.713 | 14 | −122844.85630 | 7.5370 8.6049 | 0.002 | 0.0052 |
| Our DFT code | r2scan+rvv10 (spin) | 500 | Tl3Yb5F24 | 11.713 | 36 | −122844.86172 | 7.5352 8.6095 | 0.009 | 0.1761 |
